# Phonons of Na2LiInP2 in DFT: Na4Li4In5Cu5P6

Calculated with VASP (r²SCAN+rVV10) and phonopy.

## The displacements

| Run | Atom | Displacement (Å) | Energy above the undisplaced cell (meV) | Restoring force over displacement (eV/Å²) | Electronic steps |
| --- | --- | --- | --- | --- | --- |
| 1 | Li 1 | 0.0110 −0.0127 0.0108 | 0.69 | 2.943 | 14 |
| 2 | Li 1 | 0.0110 0.0127 0.0108 | 0.63 | 2.443 | 16 |
| 3 | Na 9 | 0.0110 −0.0127 0.0108 | 0.31 | 2.048 | 14 |
| 4 | Na 9 | −0.0110 0.0127 0.0108 | 0.52 | 1.717 | 11 |
| 5 | Na 11 | 0.0110 −0.0127 0.0108 | 0.69 | 2.288 | 15 |
| 6 | Na 11 | 0.0110 0.0127 0.0108 | 0.14 | 1.703 | 15 |
| 7 | P 25 | 0.0110 −0.0127 0.0108 | 1.05 | 5.037 | 13 |
| 8 | P 25 | 0.0110 0.0127 0.0108 | 1.41 | 7.666 | 14 |
| 9 | P 33 | 0.0110 −0.0127 0.0108 | 1.07 | 5.209 | 15 |
| 10 | P 33 | −0.0110 0.0127 0.0108 | 1.60 | 8.036 | 10 |
| 11 | In 41 | 0.0110 −0.0127 0.0108 | 1.80 | 8.888 | 15 |
| 12 | In 41 | 0.0110 0.0127 0.0108 | 1.73 | 8.670 | 13 |
| 13 | Li 1 | −0.0110 0.0127 −0.0108 | 0.45 | 3.226 | 16 |
| 14 | Li 1 | −0.0110 −0.0127 −0.0108 | 0.42 | 2.990 | 13 |
| 15 | Na 9 | −0.0110 0.0127 −0.0108 | 0.57 | 1.969 | 10 |
| 16 | Na 9 | 0.0110 −0.0127 −0.0108 | 0.26 | 1.847 | 14 |
| 17 | Na 11 | −0.0110 0.0127 −0.0108 | 0.14 | 1.340 | 11 |
| 18 | Na 11 | −0.0110 −0.0127 −0.0108 | 0.59 | 1.891 | 16 |
| 19 | P 25 | −0.0110 0.0127 −0.0108 | 0.94 | 4.938 | 16 |
| 20 | P 25 | −0.0110 −0.0127 −0.0108 | 1.71 | 8.024 | 13 |
| 21 | P 33 | −0.0110 0.0127 −0.0108 | 1.00 | 5.184 | 13 |
| 22 | P 33 | 0.0110 −0.0127 −0.0108 | 1.71 | 8.466 | 16 |
| 23 | In 41 | −0.0110 0.0127 −0.0108 | 1.82 | 9.285 | 13 |
| 24 | In 41 | −0.0110 −0.0127 −0.0108 | 1.64 | 8.232 | 13 |

## The run that the report quotes

```
DAV:   7    -0.434228586346E+03    0.65022E-04   -0.46599E-04  5784   0.178E-01    0.552E-02
DAV:   8    -0.434228518227E+03    0.68118E-04   -0.99712E-05  6032   0.841E-02    0.227E-02
DAV:   9    -0.434228489580E+03    0.28647E-04   -0.21031E-05  4400   0.393E-02    0.119E-02
DAV:  10    -0.434228497528E+03   -0.79479E-05   -0.33176E-06  2888   0.272E-02    0.404E-03
DAV:  11    -0.434228505686E+03   -0.81574E-05   -0.11718E-06  2688   0.232E-02    0.156E-03
DAV:  12    -0.434228513101E+03   -0.74150E-05   -0.91662E-07  2688   0.189E-02    0.799E-04
DAV:  13    -0.434228514189E+03   -0.10883E-05   -0.73740E-07  2688   0.170E-02
   1 F= -.43422851E+03 E0= -.43422851E+03  d E =-.329833E-15
```

```
  FREE ENERGIE OF THE ION-ELECTRON SYSTEM (eV)
  ---------------------------------------------------
  free  energy   TOTEN  =      -434.22851419 eV

  energy  without entropy=     -434.22851419  energy(sigma->0) =     -434.22851419
 POSITION                                       TOTAL-FORCE (eV/Angst)
 -----------------------------------------------------------------------------------
      4.61648      6.96089      5.88274        -0.009192     -0.005394     -0.011759
      4.61648      6.96089     11.76548        -0.015226     -0.002046     -0.013619
     -4.61648      6.96089      5.88274         0.014097     -0.002211      0.000976
      1.41974      0.00000      5.88274         0.014072     -0.000744     -0.001246
      1.41974      6.96089      8.82411         0.004860     -0.004828      0.004976
      7.45597      0.00000      8.82411         0.015583     -0.000170     -0.000927
     -1.41974      6.96089      8.82411        -0.015867      0.000072      0.000358
      4.61648     -0.00000      8.82411        -0.015600     -0.001569     -0.000259
      3.01811      4.43701      7.35342         0.002604     -0.009705      0.002420
      3.01811      4.43701     13.23616        -0.000458     -0.006944     -0.001074
      6.03622      2.49915     13.39643        -0.004213      0.012052      0.001074
      6.03622      2.49915      7.51369        -0.000055      0.012961     -0.000160
     -0.00000      4.46173     10.13452         0.001938     -0.010438      0.000189
      0.00000      4.46173      4.25178         0.000228     -0.012675     -0.000639
     -3.01811      4.43701      7.35342        -0.001451     -0.006968     -0.000315
      3.01811     -2.52388      7.35342         0.000752     -0.003016      0.000362
      3.01811      9.48477     10.29479        -0.002043      0.013446      0.008627
      9.05434      2.52388     10.29479         0.000416      0.008418     -0.004141
      3.01811      2.52388      4.41205        -0.001065      0.007365     -0.000238
      3.01811      2.52388     10.29479        -0.000659      0.008806     -0.000100
      0.00000     11.42262     10.45506         0.000488     -0.010521      0.002613
      6.03622      4.46173     10.45506        -0.006606     -0.000483     -0.006754
     -0.00000      2.49915      7.19315        -0.000090      0.011251     -0.001568
      6.03622     -4.46173      7.19315         0.007161      0.015390     -0.001748
     -0.00000      1.51977     10.21696        -0.002425      0.000323      0.007434
     -0.00000      1.51977      4.33422        -0.014660     -0.006002     -0.008215
      0.00000      8.48066     10.37262         0.000653      0.001217     -0.009320
      6.03622      1.51977     10.37262         0.005277     -0.000837     -0.002962
      6.03622      5.44112     13.31399         0.001559      0.000045     -0.005430
      6.03622      5.44112      7.43125        -0.022505      0.026482      0.005675
     -0.00000      5.44112      7.27559         0.003451      0.005636      0.006388
      6.03622     -1.51977      7.27559        -0.002805      0.001487      0.009923
     -3.01811      8.52945      7.35342         0.002587     -0.005758     -0.001074
      3.01811      1.56857      7.35342        -0.000311     -0.006569      0.000149
      3.01811     -1.56857      4.41205         0.002672      0.005536      0.001863
      3.01811     -1.56857     10.29479         0.001598      0.006889     -0.001770
      3.01811      5.39232     10.29479         0.013813      0.036425     -0.023264
      9.05434     -1.56857     10.29479        -0.000466      0.010852      0.003440
      3.01811      8.52945      7.35342        -0.050107      0.056583     -0.051296
      3.01811      8.52945     13.23616        -0.000321     -0.005613      0.002405
      4.42544      6.97362      8.81334         0.104261     -0.113391      0.101829
      4.43648      6.96089     14.70684        -0.002800      0.000975     -0.000683
      1.59974      0.00000      2.94137        -0.022227     -0.004549      0.000452
      1.59974      0.00000      8.82411         0.002990     -0.001482      0.000490
     -1.59974      6.96089      5.88274        -0.004916     -0.000372      0.000633
      4.43648     -0.00000      5.88274        -0.002277     -0.002368      0.000006
      1.59974      6.96089      5.88274        -0.007748     -0.011340     -0.010288
      1.59974      6.96089     11.76548         0.005033     -0.006218     -0.003434
 -----------------------------------------------------------------------------------
    total drift:                               -0.000076     -0.000117     -0.000200
```

## Frequencies at the wave vectors that the supercell holds, in THz

(0.500, 0.500, 0.500): 2.22 2.22 2.25 2.25 2.37 2.37 2.54 2.54 2.60 2.60 2.94 2.94 3.01 3.01 3.21 3.21 3.59 3.59 3.71 3.71 3.72 3.72 3.80 3.80 3.98 3.98 4.11 4.11 4.39 4.39 4.88 4.88 4.96 4.96 5.06 5.06 5.42 5.42 5.49 5.49 5.72 5.72 6.58 6.58 6.86 6.86 7.18 7.18 8.06 8.06 8.20 8.20 8.49 8.49 8.57 8.57 8.66 8.66 8.98 8.98 9.14 9.14 9.89 9.89 9.94 9.94 11.23 11.23 11.58 11.58 11.97 11.97

Further known sources of error: the PAW files or their frozen cores.
